# Phonons of S10 in DFT: LiAgH2O2

Calculated with VASP (r²SCAN+rVV10) and phonopy.

## The displacements

| Run | Atom | Displacement (Å) | Energy above the undisplaced cell (meV) | Restoring force over displacement (eV/Å²) | Electronic steps |
| --- | --- | --- | --- | --- | --- |
| 1 | H 1 | 0.0104 0.0093 0.0143 | 1.24 | 7.515 | 8 |
| 2 | H 1 | 0.0123 −0.0086 −0.0133 | 2.10 | 8.806 | 11 |
| 3 | H 1 | −0.0088 0.0132 −0.0121 | 4.56 | 24.026 | 8 |
| 4 | H 5 | 0.0104 0.0093 0.0143 | 4.07 | 20.985 | 11 |
| 5 | H 5 | 0.0123 −0.0086 −0.0133 | 2.29 | 11.079 | 8 |
| 6 | H 5 | −0.0088 0.0132 −0.0121 | 0.98 | 5.276 | 8 |
| 7 | H 9 | 0.0104 0.0093 0.0143 | 3.24 | 16.927 | 11 |
| 8 | H 9 | 0.0123 −0.0086 −0.0133 | 2.26 | 10.833 | 11 |
| 9 | H 9 | −0.0088 0.0132 −0.0121 | 2.45 | 13.559 | 11 |
| 10 | H 13 | 0.0104 0.0093 0.0143 | 1.75 | 8.867 | 11 |
| 11 | H 13 | 0.0123 −0.0086 −0.0133 | 4.46 | 22.379 | 8 |
| 12 | H 13 | −0.0088 0.0132 −0.0121 | 3.78 | 19.462 | 11 |
| 13 | Li 33 | 0.0104 0.0093 0.0143 | 0.84 | 4.773 | 11 |
| 14 | Li 33 | 0.0123 −0.0086 −0.0133 | 1.15 | 5.576 | 11 |
| 15 | Li 33 | −0.0088 0.0132 −0.0121 | 0.94 | 5.437 | 11 |
| 16 | Li 37 | 0.0104 0.0093 0.0143 | 1.24 | 5.801 | 11 |
| 17 | Li 37 | 0.0123 −0.0086 −0.0133 | 0.80 | 5.077 | 11 |
| 18 | Li 37 | −0.0088 0.0132 −0.0121 | 0.95 | 4.453 | 8 |
| 19 | O 49 | 0.0104 0.0093 0.0143 | 3.06 | 13.495 | 11 |
| 20 | O 49 | 0.0123 −0.0086 −0.0133 | 5.48 | 28.764 | 11 |
| 21 | O 49 | −0.0088 0.0132 −0.0121 | 4.56 | 24.367 | 11 |
| 22 | O 53 | 0.0104 0.0093 0.0143 | 5.11 | 24.691 | 8 |
| 23 | O 53 | 0.0123 −0.0086 −0.0133 | 2.96 | 15.339 | 11 |
| 24 | O 53 | −0.0088 0.0132 −0.0121 | 4.12 | 20.578 | 11 |
| 25 | O 57 | 0.0104 0.0093 0.0143 | 5.27 | 27.594 | 8 |
| 26 | O 57 | 0.0123 −0.0086 −0.0133 | 3.86 | 17.916 | 11 |
| 27 | O 57 | −0.0088 0.0132 −0.0121 | 2.23 | 10.304 | 11 |
| 28 | O 61 | 0.0104 0.0093 0.0143 | 2.94 | 14.500 | 8 |
| 29 | O 61 | 0.0123 −0.0086 −0.0133 | 2.82 | 15.896 | 11 |
| 30 | O 61 | −0.0088 0.0132 −0.0121 | 7.16 | 34.435 | 11 |
| 31 | Ag 81 | 0.0104 0.0093 0.0143 | 3.16 | 14.461 | 11 |
| 32 | Ag 81 | 0.0123 −0.0086 −0.0133 | 1.37 | 9.072 | 11 |
| 33 | Ag 81 | −0.0088 0.0132 −0.0121 | 1.65 | 9.468 | 11 |
| 34 | Ag 85 | 0.0104 0.0093 0.0143 | 2.14 | 10.776 | 8 |
| 35 | Ag 85 | 0.0123 −0.0086 −0.0133 | 1.26 | 6.328 | 8 |
| 36 | Ag 85 | −0.0088 0.0132 −0.0121 | 1.97 | 9.898 | 8 |
| 37 | Ag 93 | 0.0104 0.0093 0.0143 | 2.47 | 12.431 | 8 |
| 38 | Ag 93 | 0.0123 −0.0086 −0.0133 | 1.70 | 8.569 | 8 |
| 39 | Ag 93 | −0.0088 0.0132 −0.0121 | 2.90 | 14.471 | 11 |
| 40 | H 1 | −0.0104 −0.0093 −0.0143 | 1.65 | 7.071 | 8 |
| 41 | H 1 | −0.0123 0.0086 0.0133 | 1.51 | 9.196 | 11 |
| 42 | H 1 | 0.0088 −0.0132 0.0121 | 5.45 | 26.080 | 11 |
| 43 | H 5 | −0.0104 −0.0093 −0.0143 | 4.15 | 20.088 | 11 |
| 44 | H 5 | −0.0123 0.0086 0.0133 | 2.20 | 11.429 | 11 |
| 45 | H 5 | 0.0088 −0.0132 0.0121 | 1.02 | 4.784 | 11 |
| 46 | H 9 | −0.0104 −0.0093 −0.0143 | 3.61 | 17.387 | 8 |
| 47 | H 9 | −0.0123 0.0086 0.0133 | 2.13 | 11.103 | 11 |
| 48 | H 9 | 0.0088 −0.0132 0.0121 | 2.98 | 13.642 | 8 |
| 49 | H 13 | −0.0104 −0.0093 −0.0143 | 1.69 | 8.375 | 8 |
| 50 | H 13 | −0.0123 0.0086 0.0133 | 4.75 | 23.777 | 8 |
| 51 | H 13 | 0.0088 −0.0132 0.0121 | 3.87 | 18.772 | 11 |
| 52 | Li 33 | −0.0104 −0.0093 −0.0143 | 1.41 | 5.153 | 11 |
| 53 | Li 33 | −0.0123 0.0086 0.0133 | 1.01 | 6.159 | 11 |
| 54 | Li 33 | 0.0088 −0.0132 0.0121 | 0.95 | 4.561 | 11 |
| 55 | Li 37 | −0.0104 −0.0093 −0.0143 | 0.69 | 3.977 | 11 |
| 56 | Li 37 | −0.0123 0.0086 0.0133 | 1.25 | 4.370 | 11 |
| 57 | Li 37 | 0.0088 −0.0132 0.0121 | 1.25 | 6.401 | 11 |
| 58 | O 49 | −0.0104 −0.0093 −0.0143 | 2.46 | 14.183 | 11 |
| 59 | O 49 | −0.0123 0.0086 0.0133 | 5.75 | 27.466 | 11 |
| 60 | O 49 | 0.0088 −0.0132 0.0121 | 5.26 | 24.758 | 11 |
| 61 | O 53 | −0.0104 −0.0093 −0.0143 | 4.72 | 24.599 | 11 |
| 62 | O 53 | −0.0123 0.0086 0.0133 | 3.07 | 14.919 | 8 |
| 63 | O 53 | 0.0088 −0.0132 0.0121 | 4.10 | 20.576 | 11 |
| 64 | O 57 | −0.0104 −0.0093 −0.0143 | 5.84 | 28.020 | 11 |
| 65 | O 57 | −0.0123 0.0086 0.0133 | 3.18 | 17.363 | 8 |
| 66 | O 57 | 0.0088 −0.0132 0.0121 | 2.01 | 10.946 | 11 |
| 67 | O 61 | −0.0104 −0.0093 −0.0143 | 2.91 | 14.852 | 11 |
| 68 | O 61 | −0.0123 0.0086 0.0133 | 3.41 | 15.331 | 11 |
| 69 | O 61 | 0.0088 −0.0132 0.0121 | 6.28 | 32.863 | 11 |
| 70 | Ag 81 | −0.0104 −0.0093 −0.0143 | 2.62 | 14.464 | 11 |
| 71 | Ag 81 | −0.0123 0.0086 0.0133 | 2.24 | 8.899 | 8 |
| 72 | Ag 81 | 0.0088 −0.0132 0.0121 | 2.15 | 9.565 | 11 |
| 73 | Ag 85 | −0.0104 −0.0093 −0.0143 | 2.14 | 10.770 | 8 |
| 74 | Ag 85 | −0.0123 0.0086 0.0133 | 1.26 | 6.330 | 8 |
| 75 | Ag 85 | 0.0088 −0.0132 0.0121 | 1.98 | 9.892 | 11 |
| 76 | Ag 93 | −0.0104 −0.0093 −0.0143 | 2.49 | 12.439 | 11 |
| 77 | Ag 93 | −0.0123 0.0086 0.0133 | 1.72 | 8.569 | 11 |
| 78 | Ag 93 | 0.0088 −0.0132 0.0121 | 2.90 | 14.467 | 11 |

## The run that the report quotes

```
DAV:   5    -0.770363987868E+03   -0.45670E-03   -0.37171E-03  9656   0.275E-01    0.811E-02
DAV:   6    -0.770364052032E+03   -0.64164E-04   -0.42966E-04  9192   0.817E-02    0.500E-02
DAV:   7    -0.770364172464E+03   -0.12043E-03   -0.44895E-05  8440   0.485E-02    0.959E-03
DAV:   8    -0.770364168545E+03    0.39191E-05   -0.50339E-06  5008   0.149E-02    0.554E-03
DAV:   9    -0.770364163571E+03    0.49740E-05   -0.27172E-06  4048   0.987E-03    0.287E-03
DAV:  10    -0.770364157910E+03    0.56607E-05   -0.14136E-06  3968   0.803E-03    0.107E-03
DAV:  11    -0.770364155642E+03    0.22684E-05   -0.10843E-06  3960   0.560E-03
   1 F= -.77036416E+03 E0= -.77036416E+03  d E =-.136300E-23
```

```
  FREE ENERGIE OF THE ION-ELECTRON SYSTEM (eV)
  ---------------------------------------------------
  free  energy   TOTEN  =      -770.36415564 eV

  energy  without entropy=     -770.36415564  energy(sigma->0) =     -770.36415564
 POSITION                                       TOTAL-FORCE (eV/Angst)
 -----------------------------------------------------------------------------------
      3.11004      2.72010     -8.90944        -0.004178      0.020844      0.003517
      2.44265      7.10663     -2.16203        -0.004572      0.023525      0.003678
      8.02015      1.23085     -2.14804        -0.073529      0.657278     -0.076434
      2.45110      1.22498     -2.15301        -0.003936      0.024285      0.003498
     -1.23771      6.98681     -2.21544         0.000639      0.005148      0.002081
      4.33134      6.99268     -2.21047         0.000630      0.005448      0.002485
      3.67239      5.49757      4.54596        -0.005690      0.009899     -0.003471
      4.33978      1.11103     -2.20145         0.001141      0.007937      0.002223
      6.57590     -1.74473     -4.63339         0.002656      0.022390     -0.002644
      5.90851      2.64181      2.11402         0.002889      0.019738     -0.002952
      6.56746      4.13692     -4.64241         0.002881      0.018076     -0.001916
      0.99840      4.13106     -4.64738         0.002528      0.018563     -0.002144
      4.01193      2.54014      2.14462         0.002446      0.004220     -0.004575
      4.67932     -1.84640     -4.60279         0.003009      0.005125     -0.003854
     -0.89818      4.02938     -4.61677         0.002343      0.004078     -0.003743
      4.67088      4.03525     -4.61180         0.003630      0.003868     -0.003736
     -0.35634      9.12735     -2.12709        -0.003180     -0.020867      0.002557
      0.31105      4.74082     -8.87450        -0.002764     -0.019687      0.002795
     -0.34790      3.24570     -2.11807        -0.003650     -0.017810      0.002476
      5.22116      3.25157     -2.11310        -0.001659     -0.020450      0.002367
      2.20763      4.84249     -8.90510        -0.005268     -0.005383      0.003298
      1.54024      9.22903     -2.15769        -0.001502     -0.004828      0.003727
      7.11774      3.35324     -2.14370         0.001780     -0.004200      0.004633
      1.54868      3.34738     -2.14867        -0.002810     -0.004003      0.003995
      7.45727      0.39581     -4.54504        -0.003067     -0.005988      0.004949
      1.88822      0.38995     -4.55001        -0.000522     -0.005727     -0.002063
      2.54717      1.88506    -11.30644        -0.000481     -0.005754     -0.002137
      1.87978      6.27160     -4.55903        -0.001122     -0.005963     -0.001547
      3.10952      4.66253      2.14896         0.001971     -0.021174     -0.001894
      3.77691      0.27599     -4.59845         0.005105     -0.023404     -0.003640
     -1.80059      6.15178     -4.61244         0.004476     -0.024705     -0.003285
      3.76847      6.15764     -4.60747         0.004979     -0.025231     -0.002476
      9.10751     -1.24234     -2.64098        -0.018666      0.048076      0.011032
      3.53845     -1.24820     -2.64595         0.002667      0.014155      0.004631
      4.19740      0.24691     -9.40238        -0.000035      0.009951      0.006189
      3.53001      4.63345     -2.65496         0.002825      0.012764      0.005859
     -0.09665      7.57595     -4.12644         0.008604     -0.005238     -0.011751
      0.57074      3.18942    -10.87385         0.009437     -0.005150     -0.011155
     -0.08821      1.69430     -4.11742         0.007074     -0.005674     -0.012380
      5.48085      1.70017     -4.11246         0.012081     -0.007404     -0.008977
      6.31621     -0.19333     -2.63404        -0.024578      0.011841      0.001893
      5.64882      4.19321      4.11338        -0.007396      0.006362      0.010549
      6.30777      5.68832     -2.64305        -0.008172      0.003421      0.012307
      0.73871      5.68246     -2.64802        -0.008826      0.004728      0.012261
     -2.88794      8.62496     -4.11950        -0.002140     -0.013166     -0.006707
      2.68111      8.63083     -4.11453        -0.002733     -0.012204     -0.004520
      2.02216      7.13572      2.64190        -0.003578     -0.017695      0.000605
      2.68955      2.74918     -4.10551        -0.002173     -0.013918     -0.004346
      3.08418      2.83021      2.12467        -0.004856     -0.001222     -0.014959
      3.75157     -1.55633     -4.62274        -0.006407     -0.000690     -0.018453
     -1.82593      4.31945     -4.63673        -0.005079      0.002882     -0.018912
      3.74313      4.32532     -4.63176        -0.006734      0.002537     -0.018935
      6.49036     -2.71212     -4.76598        -0.004074     -0.015904     -0.002709
      5.82297      1.67441      1.98143        -0.003316     -0.014339     -0.002807
      6.48192      3.16952     -4.77500        -0.005241     -0.010429     -0.005820
      0.91286      3.16366     -4.77997        -0.003128     -0.012099     -0.003373
     -0.30937      7.27557     -2.19216        -0.002201      0.004656      0.014323
      0.35803      2.88903     -8.93957        -0.001753      0.003762      0.013987
     -0.30092      1.39392     -2.18314        -0.002239     -0.002391      0.019846
      5.26813      1.39978     -2.17817        -0.012425      0.003508      0.018031
      8.10511      0.27347     -2.05248         0.155898     -0.767766      0.215910
      2.54487      0.25438     -2.04531         0.011650     -0.023771     -0.002814
      3.20382      1.74950     -8.80174         0.013237     -0.017128     -0.003594
      2.53643      6.13603     -2.05433         0.013273     -0.021413     -0.004838
      3.13538      4.55242     -8.88515         0.006754      0.010236      0.019276
      2.46799      8.93896     -2.13773         0.005102     -0.000490      0.016627
      8.04549      3.06317     -2.12375         0.008394      0.040329      0.026833
      2.47643      3.05731     -2.12872         0.005362     -0.001305      0.016426
     -0.27080     10.09475     -1.99450        -0.000224      0.016794      0.003472
      0.39659      5.70821     -8.74191         0.005518      0.011596      0.004788
     -0.26236      4.21310     -1.98548         0.005491      0.012941      0.002768
      5.30670      4.21897     -1.98051         0.001093      0.015430      0.003202
     -1.89437      7.12238     -4.72014        -0.013479      0.022796      0.003578
      3.67469      7.12824     -4.71517        -0.010148      0.017998      0.011755
      3.01574      5.63313      2.04126        -0.007492      0.024704     -0.007941
      3.68313      1.24659     -4.70615        -0.014752      0.022895      0.003094
      6.52893      0.10706     -4.56832        -0.004484     -0.006417     -0.032898
      5.86153      4.49360      2.17909         0.002387     -0.003325     -0.013914
      6.52048      5.98871     -4.57734         0.001325     -0.001895     -0.016144
      0.95143      5.98284     -4.58231         0.002884     -0.002186     -0.016549
      5.51219      4.40975      0.10142         0.008981      0.000063     -0.026860
      6.17958      0.02321     -6.64599         0.009982      0.000264     -0.022689
      0.60209      5.89900     -6.65998         0.009408      0.000295     -0.026113
      6.17114      5.90486     -6.65501         0.009083      0.000270     -0.024853
      2.78031      2.94376     -0.00202         0.000199      0.000550      0.000015
      3.44770     -1.44278     -6.74944        -0.001550      0.000178     -0.008073
     -2.12980      4.43300     -6.76342         0.000164     -0.000480      0.000912
      3.43926      4.43887     -6.75845         0.000227      0.000379      0.001238
      0.70737      2.97287     -6.86190        -0.009551     -0.000689      0.026348
      0.03998      7.35941     -0.11448        -0.008857     -0.000769      0.027296
      5.61748      1.48363     -0.10050        -0.008392     -0.000053      0.021464
      0.04842      1.47776     -0.10547        -0.009685      0.000326      0.025445
      2.78453      0.00293      0.00248         0.000213      0.000404     -0.000430
      8.35358      0.00880      0.00745        -0.021121      0.024764     -0.136973
      2.77608      5.88458     -0.00653         0.000973     -0.000774      0.002789
      3.44348      1.49804     -6.75394         0.000028     -0.001120     -0.000032
 -----------------------------------------------------------------------------------
    total drift:                               -0.002547     -0.002246     -0.000039
```

## Frequencies at the wave vectors that the supercell holds, in THz

(0.000, 0.500, 0.500): 1.46 1.57 2.15 2.32 2.39 2.61 2.62 2.85 2.87 2.87 2.93 3.16 3.18 3.58 5.35 5.67 5.69 5.84 6.19 6.51 6.84 7.18 7.70 8.26 8.56 8.65 9.42 9.49 10.31 10.88 11.45 11.51 12.38 12.41 13.16 13.37 13.46 13.65 13.95 14.32 14.53 14.72 15.26 15.69 15.99 16.02 16.93 17.43 20.72 20.74 21.85 22.01 26.65 26.67 27.01 27.10 28.24 28.47 28.63 28.88 30.49 30.61 31.67 32.10 100.76 100.92 101.67 101.87 107.23 107.24 107.47 107.48

(0.500, 0.000, 0.500): 1.64 1.76 1.87 2.02 2.08 2.16 2.57 2.90 2.96 3.18 3.48 3.54 3.57 3.66 5.23 5.24 5.37 5.75 5.80 6.13 6.66 7.28 7.99 8.08 8.71 8.97 9.70 9.86 10.23 10.77 11.53 11.65 12.21 12.69 12.89 13.11 13.66 13.71 13.83 14.58 14.59 14.87 15.22 15.34 16.17 16.43 16.53 16.60 20.24 20.37 20.78 20.97 26.65 27.10 27.58 27.97 28.46 28.84 28.98 29.13 30.87 30.89 31.98 32.38 100.67 100.76 101.35 101.43 107.32 107.37 107.57 107.58

(0.500, 0.500, 0.000): 1.82 1.89 1.92 2.05 2.12 2.24 2.54 2.62 2.81 2.85 2.92 2.96 5.05 5.50 5.50 5.83 6.10 6.39 6.63 6.85 6.92 7.04 7.43 7.72 8.34 8.51 8.77 8.95 10.83 11.11 11.43 11.80 11.96 12.60 12.95 13.27 13.34 13.82 13.89 13.93 14.27 14.85 14.91 15.46 16.17 16.40 16.41 16.53 20.58 20.96 21.05 21.24 26.80 27.01 27.33 27.71 28.40 28.48 28.90 28.92 30.68 31.10 31.97 32.09 100.91 100.92 101.45 101.66 107.32 107.34 107.51 107.62

Further known sources of error: the PAW files or their frozen cores; the phonons' missing dipole–dipole term.
